# A search for spin spirals for S46: FrMnCl3

Its self-consistent runs, the preliminary ones and those for corrections included. Energies and band edges depend on the cutoff and k-points, and different programs and functionals share no zero. A gap that is reported also takes in k-points off these meshes
| Program | Functional | Cutoff (eV) | Cell | Å³/atom | k-points | Energy (eV) | Band edges on its mesh (eV) | Pressure (GPa) | Largest force (eV/Å) |
| --- | --- | --- | --- | --- | --- | --- | --- | --- | --- |
| Our DFT code | r2scan+rvv10 (spin) | 500 | Fr4Mn4Cl12 | 28.669 | 14 | −87529.05195 | 4.7727 8.2453 | −0.316 | 0.1495 |
| Our DFT code | r2scan+rvv10 (spin) | 500 | Fr4Mn4Cl12 | 28.669 | 14 | −87528.97725 | 4.9076 7.9095 | −0.213 | 0.1967 |
| Our DFT code | r2scan+rvv10 (spin) | 500 | Fr4Mn4Cl12 | 28.669 | 14 | −87528.97432 | 4.9128 7.8953 | −0.210 | 0.2562 |
| Our DFT code | r2scan+rvv10 (spin) | 500 | Fr4Mn4Cl12 | 28.669 | 14 | −87528.97435 | 4.9767 7.7331 | −0.208 | 0.1443 |
| Our DFT code | r2scan+rvv10 (spin) | 500 | Fr4Mn4Cl12 | 28.669 | 14 | −87528.97269 | 4.9694 7.7097 | −0.206 | 0.2314 |
| Our DFT code | r2scan+rvv10 (spin) | 500 | Fr4Mn4Cl12 | 28.669 | 14 | −87528.97304 | 4.9679 7.7169 | −0.206 | 0.2529 |
| Our DFT code | r2scan+rvv10 (spin) | 500 | Fr8Mn8Cl24 | 28.669 | 7 | −175057.94800 | 4.9641 7.7479 | −0.208 | 0.1989 |
| Our DFT code | r2scan+rvv10 (spin) | 500 | Fr8Mn8Cl24 | 28.669 | 7 | −175057.95074 | 4.9095 7.8620 | −0.210 | 0.1980 |
| Our DFT code | r2scan+rvv10 (spin) | 500 | Fr8Mn8Cl24 | 28.669 | 10 | −175058.02680 | 4.9042 7.9252 | −0.262 | 0.1987 |
| Our DFT code | r2scan+rvv10 (spin) | 500 | Fr8Mn8Cl24 | 28.669 | 8 | −175057.86786 | 4.9488 7.6534 | −0.152 | 0.2349 |
| Our DFT code | r2scan+rvv10 (spin) | 500 | Fr8Mn8Cl24 | 28.669 | 10 | −175058.02880 | 4.8982 7.9254 | −0.264 | 0.1601 |
| Our DFT code | r2scan+rvv10 (spin) | 500 | Fr8Mn8Cl24 | 28.669 | 8 | −175057.87005 | 4.9415 7.6522 | −0.154 | 0.1963 |
| Our DFT code | r2scan+rvv10 (spin) | 500 | Fr4Mn4Cl12 | 28.669 | 14 | −87528.89035 | 5.0769 7.4240 | −0.089 | 0.1432 |
| Our DFT code | r2scan+rvv10 (spin) | 500 | Fr8Mn8Cl24 | 28.669 | 7 | −175057.78068 | 5.0768 7.4239 | −0.089 | 0.1432 |
| Our DFT code | r2scan+rvv10 (spin) | 500 | Fr8Mn8Cl24 | 28.669 | 10 | −175057.78079 | 5.0768 7.4239 | −0.089 | 0.1432 |
| Our DFT code | r2scan+rvv10 (spin) | 500 | Fr8Mn8Cl24 | 28.669 | 8 | −175057.78080 | 5.0768 7.4239 | −0.089 | 0.1433 |
| Our DFT code | r2scan+rvv10 (spin) | 500 | Fr8Mn8Cl24 | 28.669 | 8 | −175058.10467 | 4.7835 8.3030 | −0.316 | 0.1495 |
| Our DFT code | r2scan+rvv10 (spin) | 500 | Fr4Mn4Cl12 | 28.669 | 16 | −87529.05200 | 4.7727 8.2453 | −0.316 | 0.1495 |
| Our DFT code | r2scan+rvv10 (spin) | 500 | Fr8Mn8Cl24 | 28.669 | 8 | −175058.10470 | 4.7849 8.3034 | −0.316 | 0.1494 |
| Our DFT code | r2scan+rvv10 (spin) | 500 | Fr8Mn8Cl24 | 28.669 | 7 | −175058.10458 | 4.7842 8.2997 | −0.316 | 0.1496 |
| Our DFT code | r2scan+rvv10 (spin) | 500 | Fr4Mn4Cl12 | 28.669 | 13 | −87529.05195 | 4.7727 8.2453 | −0.316 | 0.1495 |
| Our DFT code | r2scan+rvv10 (spin) | 500 | Fr8Mn8Cl24 | 28.669 | 10 | −175058.02681 | 4.9038 7.9259 | −0.263 | 0.1988 |
| Our DFT code | r2scan+rvv10 (spin) | 500 | Fr4Mn4Cl12 | 28.669 | 18 | −87529.05198 | 4.7794 8.2453 | −0.316 | 0.1495 |
| Our DFT code | r2scan+rvv10 (spin) | 500 | Fr8Mn8Cl24 | 28.669 | 8 | −175058.02819 | 4.8478 7.9564 | −0.264 | 0.1979 |
| Our DFT code | r2scan+rvv10 (spin) | 500 | Fr4Mn4Cl12 | 28.669 | 14 | −87529.05199 | 4.7727 8.2453 | −0.316 | 0.1495 |
